# A search for the easiest hydrolysis for F1-1: KRb3Ca6Au2F18

Its self-consistent runs, the preliminary ones and those for corrections included. Energies and band edges depend on the cutoff and k-points, and different programs and functionals share no zero
| Program | Functional | Cutoff (eV) | Cell | Å³/atom | k-points | Energy (eV) | Pressure (GPa) | Largest force (eV/Å) |
| --- | --- | --- | --- | --- | --- | --- | --- | --- |
| VASP | r2scan+rvv10 (spin) | 500 | Ca1F2 | 13.533 | 10 | −30.16720 |  | 0.0000 |
| VASP | r2scan+rvv10 | 600 | Ca1F2 | 13.219 | 8 | −30.17696 | 0.033 | 0.0000 |
| VASP | r2scan+rvv10 | 600 | Ca1F2 | 13.219 | 29 | −30.17706 | 0.017 | 0.0000 |
| VASP | r2scan+rvv10 (spin) | 500 | K1F1 | 18.802 | 10 | −16.90107 |  | 0.0000 |
| VASP | r2scan+rvv10 | 600 | K1F1 | 18.371 | 10 | −16.90203 | 0.036 | 0.0000 |
| VASP | r2scan+rvv10 | 600 | K1F1 | 18.371 | 29 | −16.90196 | 0.000 | 0.0000 |
| VASP | r2scan+rvv10 (spin) | 500 | K2Au2F8 | 16.993 | 6 | −161.17452 |  | 0.0229 |
| VASP | r2scan+rvv10 | 600 | K2Au2F8 | 16.448 | 5 | −161.18798 | 0.047 | 0.0065 |
| VASP | r2scan+rvv10 | 600 | K2Au2F8 | 16.448 | 18 | −161.18787 | 0.052 | 0.0057 |
| VASP | r2scan+rvv10 (spin) | 500 | Rb1Ca1F3 | 17.588 | 8 | −54.77067 |  | 0.0000 |
| VASP | r2scan+rvv10 | 600 | Rb1Ca1F3 | 17.333 | 6 | −54.78184 | −0.008 | 0.0000 |
| VASP | r2scan+rvv10 | 600 | Rb1Ca1F3 | 17.333 | 19 | −54.78236 | −0.062 | 0.0000 |
| VASP | r2scan+rvv10 (spin) | 500 | Rb4Ca4F12 | 17.568 | 8 | −219.20871 |  | 0.0180 |
| VASP | r2scan+rvv10 | 600 | Rb4Ca4F12 | 17.202 | 5 | −219.17446 | −0.019 | 0.0074 |
| VASP | r2scan+rvv10 | 600 | Rb4Ca4F12 | 17.202 | 20 | −219.17476 | −0.026 | 0.0067 |
| VASP | r2scan+rvv10 | 600 | O1H2 | 650.000 | 1 | −15.06425 | −0.002 | 0.0013 |
| VASP | r2scan+rvv10 | 600 | O1H2 | 650.000 | 1 | −15.06426 | −0.002 | 0.0012 |
| VASP | r2scan+rvv10 | 600 | F1H1 | 975.000 | 1 | −9.02222 | 0.001 | 0.0004 |
| VASP | r2scan+rvv10 (spin) | 500 | H2Au2O4 | 11.641 | 31 | −132.49267 |  | 0.1306 |
| VASP | r2scan+rvv10 | 600 | H2Au2O4 | 11.467 | 26 | −132.51398 | 0.023 | 0.0292 |
| VASP | r2scan+rvv10 | 600 | H2Au2O4 | 11.467 | 127 | −132.51388 | −0.042 | 0.0275 |
| VASP | r2scan+rvv10 (spin) | 500 | Ca1H2O2 | 11.031 | 17 | −40.26302 |  | 0.1283 |
| VASP | r2scan+rvv10 | 600 | Ca1H2O2 | 10.459 | 14 | −40.29816 | −0.026 | 0.0083 |
| VASP | r2scan+rvv10 | 600 | Ca1H2O2 | 10.459 | 60 | −40.29771 | −0.126 | 0.0090 |
| VASP | r2scan+rvv10 (spin) | 500 | K2H2F4 | 13.261 | 12 | −54.07195 |  | 0.0309 |
| VASP | r2scan+rvv10 | 600 | K2H2F4 | 12.901 | 6 | −54.07648 | −0.040 | 0.0011 |
| VASP | r2scan+rvv10 | 600 | K2H2F4 | 12.901 | 27 | −54.07657 | −0.019 | 0.0010 |
